# Inelastic neutron scattering: SrMnAg2I8, polymorph S15

The nominal charges in SrMnAg2I8 are Sr +2, Mn +4, Ag +1 and I -1.

Inelastic neutron scattering of polymorph S15: peaks of a powder's coherent one-phonon spectrum at 20 K, from the learned potential's phonons, averaged over Q from 2 to 10 1/Å
A peak is a bin, 0.31 meV wide, that stands over three combined standard errors above the dip between it and any higher one. The search starts after the first bin that lies wholly above 0.1 THz, and at most the ten highest are listed.
| Energy (meV) | THz | S (fm² per meV and atom) | Standard error of S over ten batches of directions |
| --- | --- | --- | --- |
| 1.4 | 0.34 | 0.5595 | ±0.0103 |
| 3.0 | 0.72 | 0.4562 | ±0.0074 |
| 4.2 | 1.03 | 0.3130 | ±0.0035 |
| 5.2 | 1.25 | 0.2800 | ±0.0026 |
| 8.0 | 1.94 | 0.1826 | ±0.0029 |
| 9.3 | 2.24 | 0.1452 | ±0.0022 |
| 12.7 | 3.08 | 0.1022 | ±0.0014 |
| 14.6 | 3.53 | 0.0754 | ±0.0015 |
| 16.5 | 3.99 | 0.0535 | ±0.0013 |
| 18.1 | 4.37 | 0.0488 | ±0.0009 |

Limits and warnings
The bars cover the sampling alone. Incoherent scattering, absorption, scattering by several phonons and the modes' widths are left out, as is which Q and E an instrument can reach.
For these phonons DFT's structure of S15 was relaxed afresh in the learned potential, which changed it by −1.6% in volume and up to 0.33 Å in an atom's place. The phonons are those of the result, which can differ from the search's structure too.
With the force constants interpolated between the supercell's own wave vectors, S15 has imaginary modes down to 0.32i THz, which are left out of any sum that meets them. At q = (−2/11, −1/11, 1/11) in the conventional cell's reciprocal axes, interpolation gives 0.32i THz, and a supercell that holds that wave vector gives 0.34 THz. So that mode is an artefact of the interpolation. False softness tends to overstate the atoms' thermal motion, and makes other values that hang on the lowest modes less sure.
In S15 52% of the rms force at 300 K isn't harmonic, so its values at that temperature and above are rough.
For Ag in S15 43% of the rms force isn't harmonic at 100 K, so that element's motion is rough from there.
No separate long-range electric term is added to the phonons, so the splitting of longitudinal from transverse optical modes is missing at Γ and rough near it.
The potential has no spins, and magnetic scattering is left out.

Wall time and hardware
The phonons, the pair distributions and the neutron spectra together, in the learned potential, for S15 (48 atoms in the cell): 22 s on one H100 and 20 CPU cores, both shared with up to five other calculations.
